# A swap for S58: Si3SnHgSe9

Its self-consistent runs, the preliminary ones and those for corrections included. Energies and band edges depend on the cutoff and k-points, and different programs and functionals share no zero. A gap that is reported also takes in k-points off these meshes
| Program | Functional | Cutoff (eV) | Cell | Å³/atom | k-points | Energy (eV) | Band edges on its mesh (eV) | Pressure (GPa) | Largest force (eV/Å) |
| --- | --- | --- | --- | --- | --- | --- | --- | --- | --- |
| Our DFT code | r2scan+rvv10 | 500 | Hg2Sn2Si6Se18 | 27.254 | 10 | −142148.78457 | 5.9156 7.4682 | −0.067 | 0.0352 |
| Our DFT code | r2scan+rvv10 | 500 | Hg2Sn2Si6Se18 | 27.185 | 10 | −142148.78661 | 5.9335 7.5111 | −0.000 | 0.0024 |
| Our DFT code | r2scan+rvv10 | 500 | Hg2Sn2Si6Se18 | 27.185 | 32 | −142148.79029 | 5.9332 7.5110 | 0.000 | 0.0043 |
| Our DFT code | r2scan+rvv10 | 500 | Hg6Sn6Si18Se54 | 27.185 | 3 | −426446.22405 | 5.9285 7.4893 | 0.013 | 0.0124 |
| Our DFT code | r2scan+rvv10 (spin) | 500 | Hg6Sn6Si18Se54 | 27.185 | 3 | −426446.22405 | 5.9285 7.4893 | 0.013 | 0.0124 |
| Our DFT code | r2scan+rvv10 | 500 | Hg6Si18Sn6Se54 | 27.185 | 3 | −426446.10822 | 5.9442 7.4825 | 0.075 | 0.0057 |
| Our DFT code | r2scan+rvv10 (spin) | 500 | Hg6Si18Sn6Se54 | 27.185 | 3 | −426446.10822 | 5.9442 7.4825 | 0.075 | 0.0057 |
| Our DFT code | r2scan+rvv10 | 500 | Hg6Sn6Si18Se54 | 27.185 | 3 | −426446.27039 | 5.9245 7.4676 | 0.026 | 0.0115 |
| Our DFT code | r2scan+rvv10 (spin) | 500 | Hg6Sn6Si18Se54 | 27.185 | 3 | −426446.27039 | 5.9245 7.4676 | 0.026 | 0.0115 |
| Our DFT code | r2scan+rvv10 | 500 | Hg2Sn2Si6Se18 | 27.185 | 19 | −142148.78982 | 5.9332 7.5110 | 0.000 | 0.0040 |
| Our DFT code | r2scan+rvv10 | 500 | Hg2Sn2Si6Se18 | 27.185 | 10 | −142148.78661 | 5.9335 7.5111 |  |  |
| Our DFT code | r2scan+rvv10 | 500 | Hg2Sn2Si6Se18 | 27.185 | 7 | −142148.77895 | 5.9336 7.5114 | −0.000 | 0.0109 |
| Our DFT code | r2scan+rvv10 | 500 | Hg6Sn6Si18Se54 | 27.185 | 7 | −426446.30352 | 5.9241 7.4675 | 0.027 | 0.0141 |
| Our DFT code | r2scan+rvv10 | 500 | Hg6Sn6Si18Se54 | 27.185 | 7 | −426446.25631 | 5.9282 7.4892 | 0.013 | 0.0162 |
| Our DFT code | r2scan+rvv10 | 500 | Hg6Sn6Si18Se54 | 27.185 | 3 | −426446.33693 | 5.9347 7.5118 | 0.010 | 0.0099 |
